# A search for the first reaction for S98: K2NaCa6Ta6Tl2CuO24

Its self-consistent runs, the preliminary ones and those for corrections included. Energies and band edges depend on the cutoff and k-points, and different programs and functionals share no zero
| Program | Functional | Cutoff (eV) | Cell | Å³/atom | k-points | Energy (eV) | Pressure (GPa) | Largest force (eV/Å) |
| --- | --- | --- | --- | --- | --- | --- | --- | --- |
| VASP | r2scan+rvv10 (spin) | 500 | Tl4O2 | 23.968 | 8 | −226.03587 |  | 0.0510 |
| VASP | r2scan+rvv10 | 600 | Tl4O2 | 22.494 | 8 | −226.08005 | −0.036 | 0.0064 |
| VASP | r2scan+rvv10 | 600 | Tl4O2 | 22.494 | 21 | −226.05243 | 0.114 | 0.0413 |
| VASP | r2scan+rvv10 (spin) | 500 | Ca16Ta8O36 | 12.750 | 5 | −1004.24759 |  | 0.1351 |
| VASP | r2scan+rvv10 | 600 | Ca16Ta8O36 | 12.610 | 4 | −1004.37283 | 0.014 | 0.0121 |
| VASP | r2scan+rvv10 | 600 | Ca16Ta8O36 | 12.610 | 12 | −1004.37769 | 0.016 | 0.0121 |
| VASP | r2scan+rvv10 (spin) | 500 | Tl2Cu4O4 | 15.017 | 11 | −177.37062 |  | 0.2411 |
| VASP | r2scan+rvv10 (spin) | 600 | Tl2Cu4O4 | 14.679 | 11 | −177.37450 | 0.060 | 0.0044 |
| VASP | r2scan+rvv10 (spin) | 600 | Tl2Cu4O4 | 14.679 | 42 | −177.37638 | −0.035 | 0.0053 |
| VASP | r2scan+rvv10 | 500 | Tl2Cu4O4 | 14.679 | 17 | −176.92687 |  | 0.1198 |
| VASP | r2scan+rvv10 (spin) | 500 | Tl2Cu4O4 | 14.679 | 17 | −177.39944 |  | 0.0069 |
| VASP | r2scan+rvv10 (spin) | 500 | Tl2Cu4O4 | 14.679 | 17 | −177.36654 |  | 0.0417 |
| VASP | r2scan+rvv10 (spin) | 500 | Tl4Cu8O8 | 14.679 | 14 | −354.81322 |  | 0.0878 |
| VASP | r2scan+rvv10 (spin) | 500 | Tl2Cu4O4 | 14.679 | 18 | −177.39836 |  | 0.0083 |
| VASP | r2scan+rvv10 (spin) | 500 | Tl4Cu8O8 | 14.679 | 12 | −354.79166 |  | 0.0118 |
| VASP | r2scan+rvv10 (spin) | 500 | Tl4Cu8O8 | 14.679 | 12 | −354.74129 |  | 0.0342 |
| VASP | r2scan+rvv10 (spin) | 600 | Tl4Cu8O8 | 14.679 | 24 | −354.77456 | −0.076 | 0.0884 |
| VASP | r2scan+rvv10 (spin) | 500 | K1Ta1O3 | 12.738 | 10 | −91.10489 |  | 0.0000 |
| VASP | r2scan+rvv10 | 600 | K1Ta1O3 | 12.627 | 8 | −91.10720 | 0.061 | 0.0000 |
| VASP | r2scan+rvv10 | 600 | K1Ta1O3 | 12.627 | 28 | −91.11709 | 0.030 | 0.0000 |
| VASP | r2scan+rvv10 (spin) | 500 | Na4Ta4O12 | 11.699 | 10 | −344.12343 |  | 0.0369 |
| VASP | r2scan+rvv10 | 600 | Na4Ta4O12 | 11.554 | 8 | −344.09941 | 0.116 | 0.0099 |
| VASP | r2scan+rvv10 | 600 | Na4Ta4O12 | 11.554 | 26 | −344.13750 | 0.097 | 0.0139 |
| VASP | r2scan+rvv10 (spin) | 500 | Al4O6 | 8.514 | 13 | −95.09788 |  | 0.0292 |
| VASP | r2scan+rvv10 | 600 | Al4O6 | 8.441 | 10 | −95.10422 | 0.030 | 0.0027 |
| VASP | r2scan+rvv10 | 600 | Al4O6 | 8.441 | 32 | −95.10554 | 0.064 | 0.0028 |
| VASP | r2scan+rvv10 (spin) | 500 | Mg1O1 | 9.263 | 16 | −15.89598 |  | 0.0000 |
| VASP | r2scan+rvv10 | 600 | Mg1O1 | 9.173 | 16 | −15.89379 | 0.041 | 0.0000 |
| VASP | r2scan+rvv10 | 600 | Mg1O1 | 9.173 | 47 | −15.89402 | 0.042 | 0.0000 |
| VASP | r2scan+rvv10 (spin) | 500 | Mg2Al4O8 | 9.405 | 8 | −127.36440 |  | 0.0184 |
| VASP | r2scan+rvv10 | 600 | Mg2Al4O8 | 9.365 | 4 | −127.35161 | 0.021 | 0.0004 |
| VASP | r2scan+rvv10 | 600 | Mg2Al4O8 | 9.365 | 16 | −127.35387 | 0.009 | 0.0000 |
| VASP | r2scan+rvv10 (spin) | 500 | Mg8Al16O32 | 9.413 | 4 | −509.05458 |  | 0.1424 |
| VASP | r2scan+rvv10 | 600 | Mg8Al16O32 | 9.357 | 4 | −509.03805 | 0.018 | 0.0116 |
| VASP | r2scan+rvv10 | 600 | Mg8Al16O32 | 9.357 | 8 | −509.03777 | 0.021 | 0.0118 |
| VASP | r2scan+rvv10 (spin) | 500 | Mg6Al12O24 | 9.410 | 7 | −381.70230 |  | 0.1475 |
| VASP | r2scan+rvv10 | 600 | Mg6Al12O24 | 9.354 | 3 | −381.68564 | 0.015 | 0.0093 |
| VASP | r2scan+rvv10 | 600 | Mg6Al12O24 | 9.354 | 13 | −381.68934 | 0.026 | 0.0089 |
| VASP | r2scan+rvv10 (spin) | 500 | Al2Cu2O4 | 9.937 | 16 | −76.19745 |  | 0.0377 |
| VASP | r2scan+rvv10 | 600 | Al2Cu2O4 | 9.814 | 14 | −76.19294 | −0.051 | 0.0004 |
| VASP | r2scan+rvv10 | 600 | Al2Cu2O4 | 9.814 | 32 | −76.19563 | −0.104 | 0.0031 |
| VASP | r2scan+rvv10 (spin) | 500 | Tl2Al2O4 | 14.834 | 10 | −160.59810 |  | 0.0251 |
| VASP | r2scan+rvv10 | 600 | Tl2Al2O4 | 14.646 | 6 | −160.59928 | 0.020 | 0.0046 |
| VASP | r2scan+rvv10 | 600 | Tl2Al2O4 | 14.646 | 32 | −160.60239 | −0.014 | 0.0122 |
| VASP | r2scan+rvv10 (spin) | 500 | Al2Ca4O12Ta2 | 11.067 | 10 | −299.35261 |  | 0.0977 |
| VASP | r2scan+rvv10 | 600 | Al2Ca4O12Ta2 | 10.975 | 8 | −299.38872 | 0.003 | 0.0051 |
| VASP | r2scan+rvv10 | 600 | Al2Ca4O12Ta2 | 10.975 | 33 | −299.39480 | 0.009 | 0.0059 |
| VASP | r2scan+rvv10 (spin) | 500 | Na4Al4O8 | 12.282 | 10 | −131.65816 |  | 0.0607 |
| VASP | r2scan+rvv10 | 600 | Na4Al4O8 | 12.135 | 8 | −131.66652 | −0.072 | 0.0171 |
| VASP | r2scan+rvv10 | 600 | Na4Al4O8 | 12.135 | 26 | −131.66716 | −0.065 | 0.0171 |
| VASP | r2scan+rvv10 (spin) | 500 | Na4Ta4O12 | 11.776 | 12 | −344.03657 |  | 0.0503 |
| VASP | r2scan+rvv10 | 600 | Na4Ta4O12 | 11.654 | 7 | −344.02169 | 0.013 | 0.0037 |
| VASP | r2scan+rvv10 | 600 | Na4Ta4O12 | 11.654 | 26 | −344.06016 | −0.013 | 0.0045 |
| VASP | r2scan+rvv10 (spin) | 500 | Tl20Ta4O20 | 20.645 | 4 | −1437.42904 |  | 0.1958 |
| VASP | r2scan+rvv10 | 600 | Tl20Ta4O20 | 19.416 | 3 | −1437.75096 | 0.045 | 0.0061 |
| VASP | r2scan+rvv10 | 600 | Tl20Ta4O20 | 19.416 | 12 | −1437.76433 | −0.006 | 0.0383 |
| VASP | r2scan+rvv10 (spin) | 500 | Na1Mg30Al1O32 | 9.286 | 6 | −509.02269 |  | 0.1011 |
| VASP | r2scan+rvv10 | 600 | Na1Mg30Al1O32 | 9.181 | 4 | −509.05453 | 0.081 | 0.0086 |
| VASP | r2scan+rvv10 | 600 | Na1Mg30Al1O32 | 9.181 | 9 | −509.05619 | 0.048 | 0.0087 |
| VASP | r2scan+rvv10 (spin) | 500 | Na3Mg2Ta1O6 | 10.853 | 14 | −135.92386 |  | 0.0199 |
| VASP | r2scan+rvv10 | 600 | Na3Mg2Ta1O6 | 10.768 | 10 | −135.93192 | 0.004 | 0.0038 |
| VASP | r2scan+rvv10 | 600 | Na3Mg2Ta1O6 | 10.768 | 53 | −135.93324 | −0.007 | 0.0024 |
| VASP | r2scan+rvv10 (spin) | 500 | Ca2Al4O8 | 10.327 | 14 | −143.69138 |  | 0.0754 |
| VASP | r2scan+rvv10 | 600 | Ca2Al4O8 | 10.235 | 10 | −143.70983 | 0.021 | 0.0037 |
| VASP | r2scan+rvv10 | 600 | Ca2Al4O8 | 10.235 | 46 | −143.71092 | 0.007 | 0.0039 |
| VASP | r2scan+rvv10 (spin) | 500 | Ca10Ta8O30 | 12.393 | 4 | −858.03264 |  | 0.1322 |
| VASP | r2scan+rvv10 | 600 | Ca10Ta8O30 | 12.301 | 3 | −858.10806 | 0.037 | 0.0063 |
| VASP | r2scan+rvv10 | 600 | Ca10Ta8O30 | 12.301 | 7 | −858.11537 | 0.011 | 0.0047 |
| VASP | r2scan+rvv10 (spin) | 500 | Ca1Mg30Cu1O32 | 9.453 | 6 | −517.15281 |  | 0.9402 |
| VASP | r2scan+rvv10 (spin) | 600 | Ca1Mg30Cu1O32 | 9.333 | 6 | −517.34342 | −0.002 | 0.0009 |
| VASP | r2scan+rvv10 | 500 | Ca1Mg30Cu1O32 | 9.333 | 6 | −516.87106 |  | 0.1437 |
| VASP | r2scan+rvv10 (spin) | 500 | Ca1Mg30Cu1O32 | 9.333 | 6 | −517.35839 |  | 0.0226 |
| VASP | r2scan+rvv10 (spin) | 600 | Ca1Mg30Cu1O32 | 9.333 | 9 | −517.34312 | −0.019 | 0.0022 |
